# More states and competing phases in DFT: Ba3Sr2PbSe6O18

DFT here is VASP in r²SCAN+rVV10.

S2, as DFT relaxed it:
P1; a 8.679, b 10.683, c 11.105, α 107.1, β 92.4, γ 98.2
Ba 0.333 0.628 0.956
Ba 0.497 0.039 0.208
Ba 0.668 0.295 0.622
Ba 0.828 0.705 0.875
Ba 0.999 0.961 0.290
Ba 0.163 0.372 0.541
Sr 0.173 0.299 0.125
Sr 0.320 0.702 0.374
Sr 0.656 0.371 0.041
Sr 0.838 0.631 0.458
Pb 0.506 0.972 0.792
Pb 0.988 0.031 0.709
Se 0.009 0.610 0.152
Se 0.657 0.714 0.187
Se 0.176 0.950 0.978
Se 0.486 0.390 0.347
Se 0.341 0.276 0.817
Se 0.988 0.385 0.857
Se 0.510 0.614 0.638
Se 0.821 0.059 0.015
Se 0.673 0.943 0.485
Se 0.322 0.048 0.517
Se 0.842 0.283 0.307
Se 0.152 0.726 0.682
O 0.315 0.452 0.349
O 0.349 0.892 0.975
O 0.634 0.599 0.266
O 0.870 0.391 0.222
O 0.188 0.053 0.129
O 0.483 0.772 0.200
O 0.024 0.705 0.306
O 0.473 0.294 0.193
O 0.637 0.615 0.034
O 0.776 0.942 0.090
O 0.180 0.549 0.147
O 0.049 0.729 0.077
O 0.650 0.121 0.015
O 0.685 0.557 0.636
O 0.962 0.274 0.939
O 0.208 0.062 0.896
O 0.522 0.716 0.790
O 0.812 0.440 0.865
O 0.357 0.371 0.971
O 0.810 0.962 0.861
O 0.973 0.287 0.704
O 0.109 0.610 0.759
O 0.514 0.216 0.813
O 0.384 0.394 0.742
O 0.978 0.785 0.682
O 0.017 0.226 0.302
O 0.295 0.932 0.595
O 0.541 0.719 0.550
O 0.857 0.387 0.458
O 0.150 0.107 0.526
O 0.693 0.038 0.641
O 0.141 0.629 0.529
O 0.305 0.948 0.365
O 0.444 0.273 0.423
O 0.841 0.878 0.477
O 0.715 0.062 0.412
Ba has 9 O at 2.74–3.06 Å; Sr has 8 or 9 O at 2.58–3.07 Å; Pb has 7 O at 2.53–2.77 Å; Se has 3 O at 1.69–1.72 Å.

The relaxation of S2 on the coarser k-mesh, printed by the script:
step   energy/eV  volume/Å³  force/(eV/Å)  pressure/GPa  cycles
   1  -848.21187    963.988        0.6683         1.741      11
   2  -848.18551    983.378        0.6646         0.651      11
   3  -848.31542    970.649        0.0481        -0.025      13
   4  -848.31138    970.024        0.0884         -0.05      11
   5  -848.31998    970.036        0.0246         0.036      12

VASP's OSZICAR for S2, on the final 3×3×2 k-mesh:
       N       E                     dE             d eps       ncg     rms          rms(c)
DAV:   1    -0.848759800376E+03   -0.84876E+03   -0.13938E+01  8760   0.216E+01    0.174E+01
DAV:   2    -0.848389189204E+03    0.37061E+00   -0.20555E+00  9480   0.878E+00    0.114E+01
DAV:   3    -0.848374426764E+03    0.14762E-01   -0.93270E-01 10070   0.551E+00    0.244E+00
DAV:   4    -0.848323915211E+03    0.50512E-01   -0.33683E-01  9500   0.365E+00    0.177E+00
DAV:   5    -0.848324436199E+03   -0.52099E-03   -0.14939E-01  9190   0.117E+00    0.875E-01
DAV:   6    -0.848320949152E+03    0.34870E-02   -0.31531E-02 10150   0.859E-01    0.375E-01
DAV:   7    -0.848320780289E+03    0.16886E-03   -0.11674E-02 10110   0.414E-01    0.227E-01
DAV:   8    -0.848319734728E+03    0.10456E-02   -0.25736E-03  9700   0.339E-01    0.732E-02
DAV:   9    -0.848319760068E+03   -0.25341E-04   -0.15183E-03  8750   0.113E-01    0.725E-02
DAV:  10    -0.848319770443E+03   -0.10375E-04   -0.26017E-04  9290   0.593E-02    0.406E-02
DAV:  11    -0.848319750926E+03    0.19517E-04   -0.42725E-05  5340   0.481E-02    0.401E-02
DAV:  12    -0.848319751897E+03   -0.97070E-06   -0.24304E-05  4600   0.285E-02
   1 F= -.84831975E+03 E0= -.84831975E+03  d E =-.642173E-23

S3, as DFT relaxed it:
P-1; a 5.553, b 9.635, c 18.204, α 85.9, β 89.9, γ 90.0
Ba 2i 0.251 0.018 0.157
Ba 2i 0.750 0.320 0.014
Ba 2i 0.251 0.018 0.653
Sr 2i 0.256 0.348 0.821
Sr 2i 0.759 0.649 0.674
Pb 2i 0.740 0.321 0.505
Se 2i 0.749 0.921 0.044
Se 2i 0.742 0.265 0.706
Se 2i 0.247 0.414 0.130
Se 2i 0.242 0.733 0.788
Se 2i 0.755 0.916 0.540
Se 2i 0.256 0.414 0.623
O 2i 0.487 0.816 0.749
O 2i 0.754 0.724 0.924
O 2i 0.511 0.170 0.746
O 2i 0.015 0.170 0.919
O 2i 0.485 0.174 0.919
O 2i 0.745 0.064 0.095
O 2i 0.512 0.494 0.905
O 2i 0.012 0.510 0.094
O 2i 0.987 0.183 0.745
O 2i 0.222 0.587 0.742
O 2i 0.723 0.412 0.752
O 2i 0.011 0.829 0.749
O 2i 0.730 0.725 0.429
O 2i 0.011 0.180 0.423
O 2i 0.485 0.176 0.424
O 2i 0.756 0.055 0.592
O 2i 0.516 0.483 0.413
O 2i 0.015 0.506 0.587
Ba has 9 O at 2.73–3.05 Å; Sr has 8 O at 2.58–2.93 Å; Pb has 8 O at 2.54–2.91 Å; Se has 3 O at 1.70–1.72 Å.

The relaxation of S3 on the coarser k-mesh, printed by the script:
step   energy/eV  volume/Å³  force/(eV/Å)  pressure/GPa  cycles
   1  -848.15975     965.81        0.7024         1.721      10
   2  -848.13903    983.182        0.6963          0.78      12
   3   -848.2658    971.926         0.041        -0.024      11
   4    -848.264     971.49        0.0788        -0.087      12
   5  -848.27248    971.447        0.0169             0      14

VASP's OSZICAR for S3, on the final 4×3×2 k-mesh:
       N       E                     dE             d eps       ncg     rms          rms(c)
DAV:   1    -0.848372915420E+03   -0.84837E+03   -0.94554E+00 12330   0.133E+01    0.185E+01
DAV:   2    -0.848329015300E+03    0.43900E-01   -0.16351E+00 12795   0.551E+00    0.112E+01
DAV:   3    -0.848297474202E+03    0.31541E-01   -0.48186E-01 14400   0.361E+00    0.222E+00
DAV:   4    -0.848277974821E+03    0.19499E-01   -0.15888E-01 12405   0.176E+00    0.117E+00
DAV:   5    -0.848277236770E+03    0.73805E-03   -0.23297E-02 13020   0.595E-01    0.339E-01
DAV:   6    -0.848277322544E+03   -0.85774E-04   -0.57610E-03 14010   0.271E-01    0.435E-01
DAV:   7    -0.848277081472E+03    0.24107E-03   -0.87822E-04 13755   0.172E-01    0.679E-02
DAV:   8    -0.848277049847E+03    0.31624E-04   -0.60901E-04 13485   0.126E-01    0.742E-02
DAV:   9    -0.848277045592E+03    0.42551E-05   -0.94287E-05 11265   0.455E-02
   1 F= -.84827705E+03 E0= -.84827705E+03  d E =-.386701E-28

S1328, as DFT relaxed it:
P1; a 7.241, b 10.618, c 13.838, α 71.5, β 77.4, γ 81.7
Ba 0.061 0.368 0.394
Ba 0.133 0.371 0.894
Ba 0.548 0.305 0.113
Ba 0.464 0.715 0.393
Ba 0.884 0.626 0.609
Ba 0.880 0.630 0.104
Sr 0.773 0.037 0.909
Sr 0.217 0.966 0.596
Sr 0.230 0.964 0.096
Sr 0.460 0.708 0.893
Pb 0.758 0.036 0.411
Pb 0.555 0.279 0.627
Se 0.293 0.055 0.329
Se 0.697 0.955 0.174
Se 0.692 0.944 0.678
Se 0.304 0.047 0.829
Se 0.643 0.385 0.834
Se 0.027 0.270 0.673
Se 0.034 0.283 0.163
Se 0.566 0.381 0.363
Se 0.976 0.727 0.333
Se 0.374 0.623 0.161
Se 0.374 0.609 0.669
Se 0.978 0.728 0.828
O 0.219 0.932 0.296
O 0.772 0.071 0.705
O 0.559 0.045 0.086
O 0.536 0.546 0.583
O 0.220 0.929 0.795
O 0.779 0.076 0.205
O 0.432 0.961 0.418
O 0.538 0.576 0.068
O 0.446 0.952 0.914
O 0.475 0.453 0.913
O 0.713 0.279 0.444
O 0.546 0.029 0.593
O 0.520 0.270 0.815
O 0.911 0.380 0.070
O 0.863 0.364 0.599
O 0.886 0.905 0.093
O 0.433 0.272 0.349
O 0.134 0.395 0.686
O 0.781 0.281 0.915
O 0.881 0.899 0.594
O 0.715 0.417 0.249
O 0.810 0.791 0.418
O 0.805 0.792 0.909
O 0.211 0.210 0.089
O 0.845 0.616 0.316
O 0.504 0.711 0.696
O 0.222 0.725 0.087
O 0.186 0.215 0.582
O 0.863 0.607 0.813
O 0.488 0.736 0.186
O 0.118 0.620 0.413
O 0.154 0.398 0.182
O 0.128 0.634 0.908
O 0.101 0.097 0.412
O 0.118 0.094 0.913
O 0.236 0.720 0.590
Ba has 8 to 10 O at 2.64–3.10 Å; Sr has 7 or 8 O at 2.52–2.97 Å; Pb has 6 or 7 O at 2.43–2.85 Å; Se has 3 O at 1.67–1.73 Å.

The relaxation of S1328 on the coarser k-mesh, printed by the script:
step   energy/eV  volume/Å³  force/(eV/Å)  pressure/GPa  cycles
   1  -847.41839    976.345         0.686         1.705      11
   2  -847.37687    995.257         0.681         0.765      12
   3  -847.51408     981.16        0.1707        -0.118      13
   4  -847.51934    981.537        0.1389        -0.187      14
   5  -847.52676    981.726        0.0686         0.027      12
   6   -847.5279    981.046        0.0755         0.096      13
   7  -847.53188    981.525        0.0319         0.066      13

VASP's OSZICAR for S1328, on the final 4×3×2 k-mesh:
       N       E                     dE             d eps       ncg     rms          rms(c)
DAV:   1    -0.847626158967E+03   -0.84763E+03   -0.94050E+00 12510   0.165E+01    0.174E+01
DAV:   2    -0.847640742545E+03   -0.14584E-01   -0.21300E+00 12825   0.671E+00    0.116E+01
DAV:   3    -0.847555213539E+03    0.85529E-01   -0.46487E-01 14280   0.533E+00    0.375E+00
DAV:   4    -0.847540206655E+03    0.15007E-01   -0.21523E-01 12135   0.267E+00    0.101E+00
DAV:   5    -0.847536265244E+03    0.39414E-02   -0.74130E-02 13575   0.855E-01    0.350E-01
DAV:   6    -0.847535313352E+03    0.95189E-03   -0.11806E-02 14550   0.515E-01    0.520E-01
DAV:   7    -0.847534489540E+03    0.82381E-03   -0.26155E-03 14445   0.359E-01    0.192E-01
DAV:   8    -0.847534261547E+03    0.22799E-03   -0.16548E-03 12705   0.212E-01    0.678E-02
DAV:   9    -0.847534270666E+03   -0.91186E-05   -0.66749E-04 13320   0.737E-02    0.354E-02
DAV:  10    -0.847534265911E+03    0.47549E-05   -0.60504E-05  8865   0.418E-02
   1 F= -.84753427E+03 E0= -.84753427E+03  d E =-.241851-115

S1343, as DFT relaxed it:
P1; a 5.575, b 9.153, c 19.247, α 93.0, β 90.1, γ 90.3
Ba 0.241 0.983 0.412
Ba 0.741 0.029 0.594
Ba 0.740 0.683 0.763
Ba 0.241 0.308 0.745
Ba 0.738 0.705 0.263
Ba 0.237 0.331 0.242
Sr 0.746 0.358 0.426
Sr 0.244 0.650 0.579
Sr 0.752 0.342 0.935
Sr 0.244 0.619 0.077
Pb 0.235 0.976 0.905
Pb 0.741 0.983 0.084
Se 0.232 0.591 0.386
Se 0.742 0.751 0.461
Se 0.242 0.261 0.546
Se 0.733 0.419 0.621
Se 0.242 0.913 0.714
Se 0.741 0.075 0.795
Se 0.234 0.571 0.886
Se 0.746 0.736 0.959
Se 0.244 0.162 0.053
Se 0.735 0.431 0.128
Se 0.243 0.928 0.206
Se 0.739 0.097 0.290
O 0.975 0.170 0.337
O 0.243 0.814 0.786
O 0.003 0.191 0.500
O 0.503 0.819 0.507
O 0.474 0.514 0.345
O 0.720 0.512 0.547
O 0.978 0.821 0.508
O 0.214 0.499 0.460
O 0.007 0.838 0.668
O 0.501 0.495 0.668
O 0.477 0.191 0.499
O 0.744 0.182 0.725
O 0.976 0.496 0.663
O 0.243 0.152 0.616
O 0.000 0.514 0.339
O 0.507 0.172 0.337
O 0.475 0.839 0.668
O 0.743 0.862 0.392
O 0.978 0.147 0.842
O 0.244 0.836 0.280
O 0.008 0.152 0.996
O 0.509 0.808 0.006
O 0.478 0.493 0.846
O 0.723 0.512 0.050
O 0.974 0.807 0.011
O 0.210 0.477 0.959
O 0.002 0.851 0.163
O 0.508 0.518 0.173
O 0.478 0.161 0.996
O 0.742 0.198 0.218
O 0.967 0.522 0.170
O 0.234 0.327 0.093
O 0.002 0.494 0.838
O 0.506 0.148 0.841
O 0.471 0.845 0.160
O 0.758 0.844 0.890
Ba has 9 O at 2.68–3.10 Å; Sr has 8 or 9 O at 2.56–3.00 Å; Pb has 6 or 7 O at 2.46–2.96 Å; Se has 3 O at 1.66–1.72 Å.

The relaxation of S1343 on the coarser k-mesh, printed by the script:
step   energy/eV  volume/Å³  force/(eV/Å)  pressure/GPa  cycles
   1  -847.30863    975.262        0.6689         1.714      11
   2  -847.28729    992.531        0.6747         0.814      11
   3  -847.41656    981.288        0.0643        -0.028      18
   4  -847.40821    980.455        0.1596        -0.081      13
   5  -847.42202    980.791        0.0367             0      12

VASP's OSZICAR for S1343, on the final 4×3×2 k-mesh:
       N       E                     dE             d eps       ncg     rms          rms(c)
DAV:   1    -0.847493600601E+03   -0.84749E+03   -0.97517E+00 12570   0.149E+01    0.175E+01
DAV:   2    -0.847509348035E+03   -0.15747E-01   -0.17652E+00 13560   0.572E+00    0.112E+01
DAV:   3    -0.847442052993E+03    0.67295E-01   -0.47172E-01 14415   0.455E+00    0.315E+00
DAV:   4    -0.847428792724E+03    0.13260E-01   -0.17068E-01 12120   0.212E+00    0.743E-01
DAV:   5    -0.847426951645E+03    0.18411E-02   -0.44571E-02 14130   0.693E-01    0.281E-01
DAV:   6    -0.847426429299E+03    0.52235E-03   -0.56974E-03 14775   0.371E-01    0.389E-01
DAV:   7    -0.847426128015E+03    0.30128E-03   -0.18761E-03 14010   0.226E-01    0.128E-01
DAV:   8    -0.847425988791E+03    0.13922E-03   -0.76637E-04 13035   0.172E-01    0.756E-02
DAV:   9    -0.847425995353E+03   -0.65625E-05   -0.32964E-04 13320   0.509E-02    0.226E-02
DAV:  10    -0.847425989525E+03    0.58286E-05   -0.17219E-05  7140   0.346E-02
   1 F= -.84742599E+03 E0= -.84742599E+03  d E =-.508486-142

S1410, as DFT relaxed it:
P-1; a 9.734, b 10.739, c 10.740, α 61.7, β 88.2, γ 88.1
Ba 2i 0.590 0.427 0.747
Ba 2i 0.919 0.757 0.079
Ba 2i 0.758 0.912 0.596
Sr 2i 0.919 0.356 0.474
Sr 2i 0.748 0.307 0.186
Pb 2i 0.577 0.010 0.154
Se 2i 0.227 0.893 0.183
Se 2i 0.606 0.655 0.939
Se 2i 0.565 0.232 0.505
Se 2i 0.929 0.991 0.268
Se 2i 0.099 0.433 0.159
Se 2i 0.730 0.671 0.401
O 2i 0.681 0.770 0.230
O 2i 0.479 0.940 0.392
O 2i 0.313 0.189 0.115
O 2i 0.848 0.047 0.977
O 2i 0.561 0.300 0.040
O 2i 0.607 0.138 0.855
O 2i 0.011 0.101 0.565
O 2i 0.829 0.275 0.725
O 2i 0.652 0.556 0.110
O 2i 0.845 0.398 0.934
O 2i 0.655 0.514 0.454
O 2i 0.171 0.374 0.320
O 2i 0.999 0.152 0.208
O 2i 0.486 0.280 0.350
O 2i 0.896 0.627 0.378
O 2i 0.932 0.459 0.200
O 2i 0.763 0.030 0.301
O 2i 0.731 0.212 0.459
Ba has 9 or 10 O at 2.75–3.34 Å; Sr has 7 O at 2.47–2.87 Å; Pb has 6 O at 2.46–2.84 Å; Se has 3 O at 1.69–1.72 Å.

The relaxation of S1410 on the coarser k-mesh, printed by the script:
step   energy/eV  volume/Å³  force/(eV/Å)  pressure/GPa  cycles
   1  -846.61655    984.376        0.6691         1.655      11
   2  -846.54855   1004.178        0.7568          0.79      12
   3   -846.7129    990.556        0.1046        -0.232      13
   4  -846.71064    984.258        0.1598        -0.017      11
   5  -846.72608    987.331        0.0569         0.058      12
   6  -846.71978    987.322        0.1052         0.046      14
   7   -846.7308    987.794        0.0274         0.005      17

VASP's OSZICAR for S1410, on the final 3×3×3 k-mesh:
       N       E                     dE             d eps       ncg     rms          rms(c)
DAV:   1    -0.846896572425E+03   -0.84690E+03   -0.98962E+00 12600   0.156E+01    0.210E+01
DAV:   2    -0.846810136349E+03    0.86436E-01   -0.14939E+00 13365   0.632E+00    0.128E+01
DAV:   3    -0.846749679727E+03    0.60457E-01   -0.45989E-01 14280   0.422E+00    0.276E+00
DAV:   4    -0.846732443960E+03    0.17236E-01   -0.16402E-01 12315   0.238E+00    0.114E+00
DAV:   5    -0.846731411225E+03    0.10327E-02   -0.42019E-02 13035   0.666E-01    0.419E-01
DAV:   6    -0.846731313842E+03    0.97384E-04   -0.72655E-03 15165   0.382E-01    0.515E-01
DAV:   7    -0.846731073819E+03    0.24002E-03   -0.15006E-03 13140   0.165E-01    0.100E-01
DAV:   8    -0.846730969399E+03    0.10442E-03   -0.57389E-04 13005   0.170E-01    0.993E-02
DAV:   9    -0.846730980382E+03   -0.10983E-04   -0.25811E-04 12720   0.473E-02    0.251E-02
DAV:  10    -0.846730970209E+03    0.10173E-04   -0.18116E-05  7155   0.365E-02
   1 F= -.84673097E+03 E0= -.84673097E+03  d E =-.491325E-70

PbSeO4, as DFT relaxed it:
P21/c; a 6.936, b 7.390, c 8.767, α 90.0, β 127.7, γ 90.0
Pb 4e 0.182 0.649 0.282
Se 4e 0.683 0.664 0.304
O 4e 0.400 0.708 0.116
O 4e 0.656 0.611 0.475
O 4e 0.809 0.997 0.762
O 4e 0.865 0.657 0.881
Pb has 8 O at 2.56–2.79 Å; Se has 4 O at 1.64–1.67 Å.

The relaxation of PbSeO4 on the coarser k-mesh, printed by the script:
step   energy/eV  volume/Å³  force/(eV/Å)  pressure/GPa  cycles
   1   -397.1333    364.296        0.1448         -0.89       8
   2   -397.1716    357.055        0.1381         0.171      10
   3  -397.17632    354.758        0.0323         0.222      10
   4  -397.17817    355.518        0.0423        -0.157      11
   5  -397.17937    355.763        0.0098        -0.011      11

VASP's OSZICAR for PbSeO4, on the final 4×4×3 k-mesh:
       N       E                     dE             d eps       ncg     rms          rms(c)
DAV:   1    -0.397169727333E+03   -0.39717E+03   -0.30043E+00  6208   0.172E+01    0.135E+00
DAV:   2    -0.397190771172E+03   -0.21044E-01   -0.49398E-01  8656   0.463E+00    0.790E-01
DAV:   3    -0.397191735546E+03   -0.96437E-03   -0.23377E-02  7618   0.851E-01    0.333E-01
DAV:   4    -0.397192608370E+03   -0.87282E-03   -0.34531E-03  7656   0.490E-01    0.609E-02
DAV:   5    -0.397192689031E+03   -0.80661E-04   -0.35919E-04  8040   0.133E-01    0.312E-02
DAV:   6    -0.397192721603E+03   -0.32572E-04   -0.94852E-05  7784   0.514E-02    0.136E-02
DAV:   7    -0.397192725501E+03   -0.38977E-05   -0.50822E-06  4062   0.342E-02
   1 F= -.39719273E+03 E0= -.39719273E+03  d E =-.314398E-63

PbO, as DFT relaxed it:
P4/nmm (origin choice 1); a 3.985, b 3.985, c 5.025, α 90.0, β 90.0, γ 90.0
Pb 2c 0.500 0.000 0.236
O 2a 0.500 0.500 0.000
Pb has 4 O at 2.32 Å.

The relaxation of PbO on the coarser k-mesh, printed by the script:
step   energy/eV  volume/Å³  force/(eV/Å)  pressure/GPa  cycles
   1  -127.69711     84.921        0.1228        -0.824       8
   2   -127.7068     83.228        0.1306        -0.402      10
   3  -127.71627     79.609        0.0481         0.247      10
   4  -127.71657     79.813        0.0018         0.007      11

VASP's OSZICAR for PbO, on the final 6×6×5 k-mesh:
       N       E                     dE             d eps       ncg     rms          rms(c)
DAV:   1    -0.127782765851E+03   -0.12778E+03   -0.16720E+00  4128   0.115E+01    0.154E+00
DAV:   2    -0.127721828170E+03    0.60938E-01   -0.56727E-01  5248   0.476E+00    0.696E-01
DAV:   3    -0.127719608902E+03    0.22193E-02   -0.31322E-02  4032   0.145E+00    0.335E-01
DAV:   4    -0.127719691566E+03   -0.82664E-04   -0.67646E-03  4784   0.773E-01    0.940E-02
DAV:   5    -0.127719535571E+03    0.15599E-03   -0.10456E-03  4816   0.357E-01    0.335E-02
DAV:   6    -0.127719552179E+03   -0.16608E-04   -0.11076E-04  4112   0.795E-02    0.119E-02
DAV:   7    -0.127719550937E+03    0.12428E-05   -0.59169E-06  4224   0.252E-02    0.138E-03
DAV:   8    -0.127719551581E+03   -0.64471E-06   -0.41376E-07  2656   0.421E-03
   1 F= -.12771955E+03 E0= -.12771955E+03  d E =-.124615E-24

BaSe2O5, as DFT relaxed it:
P21/c; a 4.543, b 11.596, c 9.709, α 90.0, β 92.1, γ 90.0
Ba 4e 0.244 0.669 0.964
Se 4e 0.808 0.608 0.258
Se 4e 0.733 0.577 0.645
O 4e 0.755 0.559 0.096
O 4e 0.155 0.658 0.259
O 4e 0.123 0.535 0.654
O 4e 0.716 0.863 0.301
O 4e 0.762 0.810 0.038
Ba has 9 O at 2.71–2.93 Å; Se has 3 O at 1.67–1.88 Å.

The relaxation of BaSe2O5 on the coarser k-mesh, printed by the script:
step   energy/eV  volume/Å³  force/(eV/Å)  pressure/GPa  cycles
   1  -390.56184    528.983        0.1835        -0.877       9
   2  -390.62602    518.468        0.1824        -0.166      10
   3  -390.65855    508.952        0.0666         0.145      10
   4  -390.66202    511.195        0.0232        -0.009      10

VASP's OSZICAR for BaSe2O5, on the final 5×3×2 k-mesh:
       N       E                     dE             d eps       ncg     rms          rms(c)
DAV:   1    -0.390676307132E+03   -0.39068E+03   -0.50209E+00  6400   0.148E+01    0.185E+00
DAV:   2    -0.390643262520E+03    0.33045E-01   -0.55421E-01  7760   0.495E+00    0.118E+00
DAV:   3    -0.390638367501E+03    0.48950E-02   -0.87479E-02  6864   0.129E+00    0.630E-01
DAV:   4    -0.390637958914E+03    0.40859E-03   -0.14733E-02  7448   0.887E-01    0.235E-01
DAV:   5    -0.390637565243E+03    0.39367E-03   -0.38867E-03  6976   0.368E-01    0.847E-02
DAV:   6    -0.390637662390E+03   -0.97147E-04   -0.10326E-03  7640   0.155E-01    0.639E-02
DAV:   7    -0.390637653094E+03    0.92957E-05   -0.88855E-05  6528   0.840E-02
   1 F= -.39063765E+03 E0= -.39063765E+03  d E =-.434693E-22

SrSe2O5, as DFT relaxed it:
P-1; a 6.872, b 6.923, c 10.754, α 85.4, β 81.9, γ 79.7
Sr 2i 0.193 0.360 0.892
Sr 2i 0.680 0.608 0.756
Se 2i 0.581 0.165 0.618
Se 2i 0.121 0.267 0.564
Se 2i 0.113 0.839 0.782
Se 2i 0.301 0.843 0.041
O 2i 0.700 0.947 0.662
O 2i 0.535 0.289 0.751
O 2i 0.022 0.361 0.702
O 2i 0.239 0.435 0.483
O 2i 0.336 0.093 0.620
O 2i 0.311 0.663 0.761
O 2i 0.819 0.024 0.097
O 2i 0.467 0.221 0.029
O 2i 0.792 0.368 0.947
O 2i 0.054 0.286 0.132
Sr has 8 or 9 O at 2.49–2.74 Å; Se has 3 O at 1.66–1.90 Å.

The relaxation of SrSe2O5 on the coarser k-mesh, printed by the script:
step   energy/eV  volume/Å³  force/(eV/Å)  pressure/GPa  cycles
   1  -358.87357    521.998        0.1956        -1.074      11
   2  -358.95424    511.622        0.1833        -0.672      12
   3  -358.99923    501.697        0.1175        -0.204      16
   4  -358.99347    491.929        0.1094         0.574      14
   5  -359.01504    498.045        0.0737        -0.084      14
   6  -359.01464    497.419        0.0653         0.126      14
   7  -359.01584    497.559        0.0312         0.034      14

VASP's OSZICAR for SrSe2O5, on the final 4×4×2 k-mesh:
       N       E                     dE             d eps       ncg     rms          rms(c)
DAV:   1    -0.359091669079E+03   -0.35909E+03   -0.46706E+00  8480   0.134E+01    0.169E+01
DAV:   2    -0.359056364951E+03    0.35304E-01   -0.66248E-01  8200   0.480E+00    0.974E+00
DAV:   3    -0.359018036948E+03    0.38328E-01   -0.15947E-01  9160   0.363E+00    0.115E+00
DAV:   4    -0.359016563450E+03    0.14735E-02   -0.56480E-02  8336   0.132E+00    0.677E-01
DAV:   5    -0.359013697157E+03    0.28663E-02   -0.12529E-02  8848   0.485E-01    0.168E-01
DAV:   6    -0.359013216953E+03    0.48020E-03   -0.20393E-03  9168   0.296E-01    0.161E-01
DAV:   7    -0.359012830533E+03    0.38642E-03   -0.83745E-04  9328   0.238E-01    0.997E-02
DAV:   8    -0.359012803928E+03    0.26605E-04   -0.53252E-04  8592   0.119E-01    0.292E-02
DAV:   9    -0.359012794707E+03    0.92215E-05   -0.10481E-04  7952   0.490E-02    0.187E-02
DAV:  10    -0.359012796967E+03   -0.22609E-05   -0.22788E-05  5696   0.323E-02
   1 F= -.35901280E+03 E0= -.35901280E+03  d E =-.387810E-15
